# A shear to the peak of the stress for F1-1: CrGaS3O12

Its self-consistent runs, the preliminary ones and those for corrections included. Energies and band edges depend on the cutoff and k-points, and different programs and functionals share no zero. A gap that is reported also takes in k-points off these meshes
| Program | Functional | Cutoff (eV) | Cell | Å³/atom | k-points | Energy (eV) | Band edges on its mesh (eV) | Pressure (GPa) | Largest force (eV/Å) |
| --- | --- | --- | --- | --- | --- | --- | --- | --- | --- |
| Our DFT code | r2scan+rvv10 (spin) | 500 | Ga2Cr2S6O24 | 12.081 | 6 | −33407.06605 | 4.0889 7.4656 | 0.458 | 0.1988 |
| Our DFT code | r2scan+rvv10 (spin) | 500 | Ga2Cr2S6O24 | 12.091 | 6 | −33407.07170 | 4.0833 7.4558 | −0.010 | 0.0094 |
| Our DFT code | r2scan+rvv10 (spin) | 500 | Ga2Cr2S6O24 | 12.091 | 19 | −33407.07181 | 4.0821 7.4392 | −0.010 | 0.0095 |
| Our DFT code | r2scan+rvv10 (spin) | 500 | Ga2Cr2S6O24 | 12.091 | 26 | −33407.06224 | 4.0767 7.4207 | −0.011 | 0.0010 |
| Our DFT code | r2scan+rvv10 (spin) | 500 | Ga2Cr2S6O24 | 12.212 | 26 | −33407.04453 | 3.9305 7.2332 | −0.659 | 0.0016 |
| Our DFT code | r2scan+rvv10 (spin) | 500 | Ga2Cr2S6O24 | 12.212 | 26 | −33407.04880 | 3.9306 7.2410 | −0.657 | 0.0005 |
| Our DFT code | r2scan+rvv10 (spin) | 500 | Ga2Cr2S6O24 | 12.212 | 26 | −33407.04666 | 3.9314 7.2415 | −0.726 | 0.0003 |
| Our DFT code | r2scan+rvv10 (spin) | 500 | Ga2Cr2S6O24 | 12.091 | 26 | −33407.05327 | 4.0784 7.4056 | −0.008 | 0.0013 |
| Our DFT code | r2scan+rvv10 (spin) | 500 | Ga2Cr2S6O24 | 12.091 | 26 | −33407.05562 | 4.0767 7.4123 | −0.014 | 0.0013 |
| Our DFT code | r2scan+rvv10 (spin) | 500 | Ga2Cr2S6O24 | 12.089 | 26 | −33407.06268 | 4.0790 7.4280 | −0.001 | 0.0026 |
| Our DFT code | r2scan+rvv10 (spin) | 500 | Ga2Cr2S6O24 | 12.084 | 26 | −33406.92698 | 4.0658 7.3340 | −0.172 | 0.0005 |
| Our DFT code | r2scan+rvv10 (spin) | 500 | Ga2Cr2S6O24 | 12.053 | 26 | −33406.92739 | 4.1029 7.3784 | −0.001 | 0.0020 |
| Our DFT code | r2scan+rvv10 (spin) | 500 | Ga2Cr2S6O24 | 12.004 | 26 | −33406.48520 | 4.1291 7.2562 | −0.260 | 0.0015 |
| Our DFT code | r2scan+rvv10 (spin) | 500 | Ga2Cr2S6O24 | 11.959 | 26 | −33406.48368 | 4.1798 7.3204 | −0.023 | 0.0020 |
| Our DFT code | r2scan+rvv10 (spin) | 500 | Ga2Cr2S6O24 | 11.953 | 26 | −33406.48358 | 4.1863 7.3278 | 0.005 | 0.0010 |
| Our DFT code | r2scan+rvv10 (spin) | 500 | Ga2Cr2S6O24 | 11.854 | 26 | −33405.74907 | 4.3072 7.2898 | 0.059 | 0.0063 |
| Our DFT code | r2scan+rvv10 (spin) | 500 | Ga2Cr2S6O24 | 11.861 | 26 | −33405.74374 | 4.2966 7.2807 | 0.015 | 0.0077 |
| Our DFT code | r2scan+rvv10 (spin) | 500 | Ga2Cr2S6O24 | 11.769 | 26 | −33405.19641 | 4.6367 7.6248 | 1.353 | 0.0086 |
| Our DFT code | r2scan+rvv10 (spin) | 500 | Ga2Cr2S6O24 | 12.032 | 26 | −33405.49262 | 4.3751 7.3493 | 0.278 | 0.0067 |
| Our DFT code | r2scan+rvv10 (spin) | 500 | Ga2Cr2S6O24 | 12.108 | 26 | −33405.53018 | 4.2977 7.2654 | −0.081 | 0.0075 |
| Our DFT code | r2scan+rvv10 (spin) | 500 | Ga2Cr2S6O24 | 12.095 | 26 | −33405.53221 | 4.3123 7.2850 | −0.021 | 0.0073 |
| Our DFT code | r2scan+rvv10 (spin) | 500 | Ga2Cr2S6O24 | 12.090 | 26 | −33405.53227 | 4.3176 7.2936 | 0.005 | 0.0085 |
| Our DFT code | r2scan+rvv10 (spin) | 500 | Ga2Cr2S6O24 | 11.907 | 26 | −33406.14590 | 4.2312 7.2937 | −0.019 | 0.0038 |
| Our DFT code | r2scan+rvv10 (spin) | 500 | Ga2Cr2S6O24 | 11.815 | 26 | −33405.44404 | 4.5711 7.6091 | 1.221 | 0.0050 |
| Our DFT code | r2scan+rvv10 (spin) | 500 | Ga2Cr2S6O24 | 12.055 | 26 | −33405.65307 | 4.3351 7.3553 | 0.243 | 0.0045 |
| Our DFT code | r2scan+rvv10 (spin) | 500 | Ga2Cr2S6O24 | 12.126 | 26 | −33405.68167 | 4.2651 7.2795 | −0.051 | 0.0108 |
| Our DFT code | r2scan+rvv10 (spin) | 500 | Ga2Cr2S6O24 | 12.117 | 26 | −33405.68192 | 4.2749 7.2939 | −0.001 | 0.0098 |
| Our DFT code | r2scan+rvv10 (spin) | 500 | Ga2Cr2S6O24 | 11.884 | 26 | −33405.95137 | 4.2581 7.2804 | −0.016 | 0.0079 |
| Our DFT code | r2scan+rvv10 (spin) | 500 | Ga2Cr2S6O24 | 11.881 | 26 | −33405.94951 | 4.2616 7.2849 | 0.005 | 0.0039 |
| Our DFT code | r2scan+rvv10 (spin) | 500 | Ga2Cr2S6O24 | 11.838 | 26 | −33405.56888 | 4.5196 7.5792 | 1.079 | 0.0075 |
| Our DFT code | r2scan+rvv10 (spin) | 500 | Ga2Cr2S6O24 | 12.050 | 26 | −33405.72182 | 4.3259 7.3731 | 0.292 | 0.0101 |
| Our DFT code | r2scan+rvv10 (spin) | 500 | Ga2Cr2S6O24 | 12.147 | 26 | −33405.75367 | 4.2313 7.2683 | −0.103 | 0.0032 |
| Our DFT code | r2scan+rvv10 (spin) | 500 | Ga2Cr2S6O24 | 12.126 | 26 | −33405.75299 | 4.2553 7.2994 | 0.020 | 0.0088 |
| Our DFT code | r2scan+rvv10 (spin) | 500 | Ga2Cr2S6O24 | 12.129 | 26 | −33405.75334 | 4.2508 7.2926 | −0.017 | 0.0072 |
